# Phonons of S634 in DFT: Li2Cr2AsBr5

Calculated with VASP (r²SCAN+rVV10) and phonopy.

## The displacements

| Run | Atom | Displacement (Å) | Energy above the undisplaced cell (meV) | Restoring force over displacement (eV/Å²) | Electronic steps |
| --- | --- | --- | --- | --- | --- |
| 1 | Li 1 | −0.0064 0.0047 0.0183 | 0.26 | 2.939 | 24 |
| 2 | Li 1 | 0.0124 −0.0157 0.0001 | 0.58 | 2.779 | 23 |
| 3 | Li 1 | 0.0125 0.0156 −0.0000 | 0.43 | 2.665 | 23 |
| 4 | Li 3 | −0.0064 0.0047 0.0183 | 0.49 | 2.286 | 24 |
| 5 | Li 3 | 0.0124 −0.0157 0.0001 | 0.16 | 1.289 | 23 |
| 6 | Li 3 | 0.0125 0.0156 −0.0000 | 0.33 | 1.561 | 23 |
| 7 | Li 5 | −0.0064 0.0047 0.0183 | 0.42 | 2.555 | 24 |
| 8 | Li 5 | 0.0124 −0.0157 0.0001 | 0.04 | 1.088 | 24 |
| 9 | Li 5 | 0.0125 0.0156 −0.0000 | 0.23 | 1.808 | 24 |
| 10 | Li 7 | −0.0064 0.0047 0.0183 | 0.41 | 1.415 | 24 |
| 11 | Li 7 | 0.0124 −0.0157 0.0001 | 0.62 | 3.848 | 23 |
| 12 | Li 7 | 0.0125 0.0156 −0.0000 | 0.29 | 2.743 | 23 |
| 13 | Cr 9 | −0.0064 0.0047 0.0183 | 1.67 | 8.838 | 24 |
| 14 | Cr 9 | 0.0124 −0.0157 0.0001 | 1.69 | 8.478 | 23 |
| 15 | Cr 9 | 0.0125 0.0156 −0.0000 | 1.92 | 9.382 | 23 |
| 16 | Cr 11 | −0.0064 0.0047 0.0183 | 1.78 | 9.096 | 24 |
| 17 | Cr 11 | 0.0124 −0.0157 0.0001 | 1.79 | 8.872 | 23 |
| 18 | Cr 11 | 0.0125 0.0156 −0.0000 | 1.78 | 9.166 | 24 |
| 19 | Cr 13 | −0.0064 0.0047 0.0183 | 1.88 | 9.003 | 23 |
| 20 | Cr 13 | 0.0124 −0.0157 0.0001 | 1.79 | 9.126 | 24 |
| 21 | Cr 13 | 0.0125 0.0156 −0.0000 | 1.78 | 8.804 | 24 |
| 22 | Cr 15 | −0.0064 0.0047 0.0183 | 1.78 | 8.538 | 24 |
| 23 | Cr 15 | 0.0124 −0.0157 0.0001 | 1.74 | 8.425 | 24 |
| 24 | Cr 15 | 0.0125 0.0156 −0.0000 | 1.86 | 9.300 | 23 |
| 25 | As 17 | −0.0064 0.0047 0.0183 | 2.04 | 10.381 | 23 |
| 26 | As 17 | 0.0124 −0.0157 0.0001 | 1.69 | 8.239 | 23 |
| 27 | As 17 | 0.0125 0.0156 −0.0000 | 1.56 | 8.253 | 23 |
| 28 | As 19 | −0.0064 0.0047 0.0183 | 2.10 | 10.361 | 23 |
| 29 | As 19 | 0.0124 −0.0157 0.0001 | 1.55 | 8.053 | 23 |
| 30 | As 19 | 0.0125 0.0156 −0.0000 | 1.80 | 8.506 | 23 |
| 31 | Br 21 | −0.0064 0.0047 0.0183 | 0.79 | 3.931 | 24 |
| 32 | Br 21 | 0.0124 −0.0157 0.0001 | 1.10 | 5.089 | 23 |
| 33 | Br 21 | 0.0125 0.0156 −0.0000 | 0.89 | 5.068 | 24 |
| 34 | Br 23 | −0.0064 0.0047 0.0183 | 0.63 | 3.162 | 24 |
| 35 | Br 23 | 0.0124 −0.0157 0.0001 | 0.90 | 4.928 | 23 |
| 36 | Br 23 | 0.0125 0.0156 −0.0000 | 1.06 | 4.804 | 23 |
| 37 | Br 25 | −0.0064 0.0047 0.0183 | 0.79 | 3.055 | 23 |
| 38 | Br 25 | 0.0124 −0.0157 0.0001 | 0.86 | 4.817 | 23 |
| 39 | Br 25 | 0.0125 0.0156 −0.0000 | 0.96 | 4.312 | 23 |
| 40 | Br 27 | −0.0064 0.0047 0.0183 | 0.72 | 3.026 | 23 |
| 41 | Br 27 | 0.0124 −0.0157 0.0001 | 0.99 | 3.961 | 24 |
| 42 | Br 27 | 0.0125 0.0156 −0.0000 | 0.59 | 2.781 | 23 |
| 43 | Br 29 | −0.0064 0.0047 0.0183 | 0.43 | 2.499 | 23 |
| 44 | Br 29 | 0.0124 −0.0157 0.0001 | 0.55 | 3.532 | 24 |
| 45 | Br 29 | 0.0125 0.0156 −0.0000 | 0.58 | 3.062 | 24 |
| 46 | Br 31 | −0.0064 0.0047 0.0183 | 0.61 | 3.775 | 24 |
| 47 | Br 31 | 0.0124 −0.0157 0.0001 | 1.16 | 4.493 | 24 |
| 48 | Br 31 | 0.0125 0.0156 −0.0000 | 0.73 | 4.214 | 24 |
| 49 | Br 33 | −0.0064 0.0047 0.0183 | 0.93 | 4.046 | 24 |
| 50 | Br 33 | 0.0124 −0.0157 0.0001 | 1.03 | 4.943 | 24 |
| 51 | Br 33 | 0.0125 0.0156 −0.0000 | 0.88 | 4.749 | 24 |
| 52 | Br 35 | −0.0064 0.0047 0.0183 | 1.21 | 5.606 | 23 |
| 53 | Br 35 | 0.0124 −0.0157 0.0001 | 0.68 | 3.357 | 24 |
| 54 | Br 35 | 0.0125 0.0156 −0.0000 | 1.08 | 5.226 | 23 |
| 55 | Br 37 | −0.0064 0.0047 0.0183 | 0.91 | 5.198 | 23 |
| 56 | Br 37 | 0.0124 −0.0157 0.0001 | 0.73 | 3.470 | 23 |
| 57 | Br 37 | 0.0125 0.0156 −0.0000 | 0.93 | 4.742 | 24 |
| 58 | Br 39 | −0.0064 0.0047 0.0183 | 0.68 | 4.042 | 23 |
| 59 | Br 39 | 0.0124 −0.0157 0.0001 | 0.90 | 4.901 | 24 |
| 60 | Br 39 | 0.0125 0.0156 −0.0000 | 1.05 | 4.714 | 24 |
| 61 | Li 1 | 0.0064 −0.0047 −0.0183 | 0.74 | 2.604 | 23 |
| 62 | Li 1 | −0.0124 0.0157 −0.0001 | 0.41 | 3.054 | 24 |
| 63 | Li 1 | −0.0125 −0.0156 0.0000 | 0.52 | 1.938 | 23 |
| 64 | Li 3 | 0.0064 −0.0047 −0.0183 | 0.40 | 1.562 | 23 |
| 65 | Li 3 | −0.0124 0.0157 −0.0001 | 0.38 | 1.639 | 23 |
| 66 | Li 3 | −0.0125 −0.0156 0.0000 | 0.29 | 1.351 | 23 |
| 67 | Li 5 | 0.0064 −0.0047 −0.0183 | 0.10 | 0.322 | 23 |
| 68 | Li 5 | −0.0124 0.0157 −0.0001 | 0.28 | 2.465 | 24 |
| 69 | Li 5 | −0.0125 −0.0156 0.0000 | 0.03 | 0.300 | 24 |
| 70 | Li 7 | 0.0064 −0.0047 −0.0183 | 0.45 | 2.726 | 24 |
| 71 | Li 7 | −0.0124 0.0157 −0.0001 | 0.72 | 2.966 | 24 |
| 72 | Li 7 | −0.0125 −0.0156 0.0000 | 0.50 | 2.213 | 24 |
| 73 | Cr 9 | 0.0064 −0.0047 −0.0183 | 1.86 | 8.843 | 23 |
| 74 | Cr 9 | −0.0124 0.0157 −0.0001 | 1.74 | 8.643 | 24 |
| 75 | Cr 9 | −0.0125 −0.0156 0.0000 | 1.82 | 9.328 | 24 |
| 76 | Cr 11 | 0.0064 −0.0047 −0.0183 | 1.87 | 9.134 | 23 |
| 77 | Cr 11 | −0.0124 0.0157 −0.0001 | 1.76 | 8.861 | 23 |
| 78 | Cr 11 | −0.0125 −0.0156 0.0000 | 1.91 | 9.321 | 23 |
| 79 | Cr 13 | 0.0064 −0.0047 −0.0183 | 1.70 | 8.952 | 24 |
| 80 | Cr 13 | −0.0124 0.0157 −0.0001 | 1.85 | 9.037 | 23 |
| 81 | Cr 13 | −0.0125 −0.0156 0.0000 | 1.70 | 8.604 | 23 |
| 82 | Cr 15 | 0.0064 −0.0047 −0.0183 | 1.63 | 8.515 | 24 |
| 83 | Cr 15 | −0.0124 0.0157 −0.0001 | 1.59 | 8.226 | 24 |
| 84 | Cr 15 | −0.0125 −0.0156 0.0000 | 1.87 | 9.346 | 24 |
| 85 | As 17 | 0.0064 −0.0047 −0.0183 | 2.11 | 10.400 | 23 |
| 86 | As 17 | −0.0124 0.0157 −0.0001 | 1.57 | 8.062 | 23 |
| 87 | As 17 | −0.0125 −0.0156 0.0000 | 1.80 | 8.475 | 24 |
| 88 | As 19 | 0.0064 −0.0047 −0.0183 | 2.05 | 10.354 | 23 |
| 89 | As 19 | −0.0124 0.0157 −0.0001 | 1.71 | 8.212 | 23 |
| 90 | As 19 | −0.0125 −0.0156 0.0000 | 1.56 | 8.268 | 24 |
| 91 | Br 21 | 0.0064 −0.0047 −0.0183 | 0.79 | 3.936 | 23 |
| 92 | Br 21 | −0.0124 0.0157 −0.0001 | 0.99 | 5.324 | 23 |
| 93 | Br 21 | −0.0125 −0.0156 0.0000 | 1.11 | 4.900 | 24 |
| 94 | Br 23 | 0.0064 −0.0047 −0.0183 | 0.64 | 3.201 | 23 |
| 95 | Br 23 | −0.0124 0.0157 −0.0001 | 1.03 | 4.717 | 23 |
| 96 | Br 23 | −0.0125 −0.0156 0.0000 | 0.91 | 5.042 | 24 |
| 97 | Br 25 | 0.0064 −0.0047 −0.0183 | 0.45 | 3.082 | 23 |
| 98 | Br 25 | −0.0124 0.0157 −0.0001 | 1.11 | 4.913 | 23 |
| 99 | Br 25 | −0.0125 −0.0156 0.0000 | 0.80 | 4.463 | 24 |
| 100 | Br 27 | 0.0064 −0.0047 −0.0183 | 0.46 | 2.876 | 23 |
| 101 | Br 27 | −0.0124 0.0157 −0.0001 | 0.61 | 4.060 | 24 |
| 102 | Br 27 | −0.0125 −0.0156 0.0000 | 0.53 | 2.810 | 23 |
| 103 | Br 29 | 0.0064 −0.0047 −0.0183 | 0.60 | 2.575 | 23 |
| 104 | Br 29 | −0.0124 0.0157 −0.0001 | 0.85 | 3.461 | 23 |
| 105 | Br 29 | −0.0125 −0.0156 0.0000 | 0.65 | 3.019 | 23 |
| 106 | Br 31 | 0.0064 −0.0047 −0.0183 | 0.90 | 3.744 | 23 |
| 107 | Br 31 | −0.0124 0.0157 −0.0001 | 0.64 | 4.406 | 24 |
| 108 | Br 31 | −0.0125 −0.0156 0.0000 | 0.94 | 4.110 | 23 |
| 109 | Br 33 | 0.0064 −0.0047 −0.0183 | 0.72 | 4.213 | 24 |
| 110 | Br 33 | −0.0124 0.0157 −0.0001 | 0.97 | 5.070 | 23 |
| 111 | Br 33 | −0.0125 −0.0156 0.0000 | 1.03 | 4.756 | 24 |
| 112 | Br 35 | 0.0064 −0.0047 −0.0183 | 1.07 | 5.803 | 24 |
| 113 | Br 35 | −0.0124 0.0157 −0.0001 | 0.66 | 3.333 | 24 |
| 114 | Br 35 | −0.0125 −0.0156 0.0000 | 1.05 | 5.420 | 23 |
| 115 | Br 37 | 0.0064 −0.0047 −0.0183 | 1.13 | 4.997 | 23 |
| 116 | Br 37 | −0.0124 0.0157 −0.0001 | 0.66 | 3.470 | 23 |
| 117 | Br 37 | −0.0125 −0.0156 0.0000 | 0.94 | 4.594 | 23 |
| 118 | Br 39 | 0.0064 −0.0047 −0.0183 | 0.91 | 3.894 | 24 |
| 119 | Br 39 | −0.0124 0.0157 −0.0001 | 1.04 | 4.776 | 24 |
| 120 | Br 39 | −0.0125 −0.0156 0.0000 | 0.85 | 4.721 | 23 |

## The run that the report quotes

```
DAV:  17    -0.528109857420E+03    0.33242E-04   -0.61661E-04 12440   0.138E-01    0.300E-02
DAV:  18    -0.528109870816E+03   -0.13396E-04   -0.16760E-04 11608   0.720E-02    0.188E-02
DAV:  19    -0.528109875304E+03   -0.44889E-05   -0.12130E-05  9208   0.347E-02    0.111E-02
DAV:  20    -0.528109881568E+03   -0.62638E-05   -0.11952E-05  8808   0.209E-02    0.419E-03
DAV:  21    -0.528109890572E+03   -0.90033E-05   -0.20020E-06  6056   0.185E-02    0.264E-03
DAV:  22    -0.528109894241E+03   -0.36693E-05   -0.10321E-06  5440   0.120E-02    0.142E-03
DAV:  23    -0.528109895383E+03   -0.11419E-05   -0.76494E-07  5376   0.112E-02
   1 F= -.52810990E+03 E0= -.52810990E+03  d E =-.241827E-51  mag=    24.0000
```

```
  FREE ENERGIE OF THE ION-ELECTRON SYSTEM (eV)
  ---------------------------------------------------
  free  energy   TOTEN  =      -528.10989538 eV

  energy  without entropy=     -528.10989538  energy(sigma->0) =     -528.10989538
 POSITION                                       TOTAL-FORCE (eV/Angst)
 -----------------------------------------------------------------------------------
      3.28848      5.20481      5.12047         0.004288      0.011488      0.010792
      3.23741     -2.78741      5.14113         0.004556      0.010201      0.010523
      0.13424     -0.80870      7.24381         0.003580     -0.003784     -0.001374
      6.47512     -0.81778      7.25873         0.004446     -0.004679     -0.001436
      1.49689      1.12482      4.14488        -0.003753      0.005538     -0.003307
      7.83776      1.11574      4.15980        -0.002901      0.005520     -0.002933
      5.79431      4.84671      3.23022         0.007627      0.001045     -0.003860
      5.74323     -3.14551      3.25088         0.007022      0.000023     -0.003229
      8.90461     -1.11040      1.14472        -0.001066     -0.001963      0.004661
      2.56373     -1.10132      1.12980        -0.048724     -0.002036      0.045262
      5.71142      0.90586      1.05644         0.013456      0.030619      0.033025
      5.66034     -7.08636      1.07710         0.002963     -0.000894      0.001234
      3.43351      9.20419      7.47588        -0.000587     -0.001552     -0.004082
      3.38243      1.21197      7.49654        -0.049519      0.000602      0.034730
      6.52309      3.17353      7.44328        -0.001629      0.000478     -0.006029
      0.18221      3.18262      7.42836        -0.001228     -0.006992      0.015755
      4.52533      2.91019      8.88949         0.000070      0.003731      0.002555
     -1.81555      2.91928      8.87457        -0.001865      0.002976      0.002135
      1.33499      1.53222      8.91672         0.099578     -0.043598     -0.181523
      7.68230      1.51845      8.91329        -0.002204     -0.006144     -0.000257
      4.53355      7.44984      8.92490         0.002916      0.004678     -0.002330
      4.48248     -0.54239      8.94556         0.000090      0.006306     -0.001309
      1.27876     -3.02435      8.82329        -0.001777     -0.006039      0.000098
      1.32984      4.96788      8.80263         0.000175     -0.002987      0.000326
      6.76410      2.72422      2.54226         0.000001     -0.001199     -0.001759
      6.71302     -5.26800      2.56292        -0.000803     -0.001361     -0.001620
      3.42328      4.93702      2.65945        -0.000506      0.004132      0.001056
      3.37220     -3.05520      2.68011        -0.001610      0.003305      0.003533
      5.67386      5.12186      5.81613        -0.001234     -0.004269      0.001363
      5.62278     -2.87037      5.83679        -0.001177     -0.003494     -0.000393
      8.65950     -0.64817      5.93913        -0.004075      0.002510     -0.000662
      2.31863     -0.63908      5.92421        -0.006491      0.007278      0.006552
      0.42363     -0.86312      2.61383        -0.005336      0.000006     -0.002338
      6.76451     -0.87221      2.62875         0.002824      0.001144     -0.001981
      3.61059      0.70823      2.56690        -0.008395      0.006425      0.011392
      9.95146      0.69915      2.58182        -0.003742     -0.001993     -0.004095
     -0.84993      1.33426      5.94741         0.003440     -0.001685      0.009962
      5.49095      1.32517      5.96233        -0.004326     -0.000106      0.007161
      2.32797      2.96510      5.89772        -0.003638     -0.009760      0.016631
      8.66885      2.95602      5.91265        -0.000444     -0.003466      0.005769
 -----------------------------------------------------------------------------------
    total drift:                                0.012243      0.042377      0.012800
```

## Frequencies at the wave vectors that the supercell holds, in THz

(0.500, 0.500, 0.500): 1.20 1.23 1.40 1.66 1.75 1.89 1.93 1.98 2.08 2.18 2.30 2.38 2.48 2.63 2.71 2.79 2.92 2.97 3.01 3.17 3.26 3.45 3.52 3.66 3.75 3.83 3.90 4.06 4.15 4.19 4.26 4.38 4.41 4.61 4.71 4.85 5.10 5.51 6.20 6.51 6.69 6.79 6.90 6.99 7.09 7.24 7.33 7.41 7.58 7.64 7.88 7.95 8.10 8.72 9.28 9.54 9.80 10.23 11.00 11.68

Further known sources of error: the phonons' missing dipole–dipole term.
